# Thermodynamic integration for S57: K12Mg4Zn3Sn5F36

Its self-consistent runs, the preliminary ones and those for corrections included. Energies and band edges depend on the cutoff and k-points, and different programs and functionals share no zero
| Program | Functional | Cutoff (eV) | Cell | Å³/atom | k-points | Energy (eV) | Pressure (GPa) | Largest force (eV/Å) |
| --- | --- | --- | --- | --- | --- | --- | --- | --- |
| VASP | r2scan+rvv10 | 600 | K12Mg4Zn3Sn5F36 | 14.507 | 7 | −543.98987 | 0.037 | 0.0224 |
| VASP | r2scan+rvv10 | 600 | K24Mg8Zn6Sn10F72 | 20.958 | 3 | −1048.95744 | −1.782 | 3.1705 |
| VASP | r2scan+rvv10 | 600 | K24Mg8Zn6Sn10F72 | 23.039 | 3 | −1041.64576 | −0.973 | 5.8460 |
| VASP | r2scan+rvv10 | 600 | K24Mg8Zn6Sn10F72 | 23.390 | 2 | −1042.41128 | −0.897 | 4.1415 |
| VASP | r2scan+rvv10 | 600 | K24Mg8Zn6Sn10F72 | 14.768 | 3 | −1081.90511 | 0.189 | 2.0855 |
| VASP | r2scan+rvv10 | 600 | K24Mg8Zn6Sn10F72 | 15.410 | 3 | −1071.30633 | −0.249 | 2.8650 |
| VASP | r2scan+rvv10 | 600 | K24Mg8Zn6Sn10F72 | 21.989 | 3 | −1048.66620 | −0.738 | 3.2668 |
| VASP | r2scan+rvv10 | 600 | K24Mg8Zn6Sn10F72 | 16.855 | 2 | −1060.95914 | −1.558 | 3.4834 |
| VASP | r2scan+rvv10 | 600 | K24Mg8Zn6Sn10F72 | 15.987 | 3 | −1070.51222 | 0.275 | 2.8475 |
| VASP | r2scan+rvv10 | 600 | K24Mg8Zn6Sn10F72 | 25.488 | 3 | −1047.55858 | −0.908 | 5.1535 |
| VASP | r2scan+rvv10 | 600 | K24Mg8Zn6Sn10F72 | 15.814 | 3 | −1073.06499 | −1.751 | 3.3349 |
| VASP | r2scan+rvv10 | 600 | K24Mg8Zn6Sn10F72 | 15.126 | 2 | −1081.32988 | −0.882 | 1.8861 |
| VASP | r2scan+rvv10 | 600 | K24Mg8Zn6Sn10F72 | 14.943 | 3 | −1076.44631 | 0.352 | 2.3285 |
| VASP | r2scan+rvv10 | 600 | K24Mg8Zn6Sn10F72 | 16.554 | 3 | −1063.01352 | −1.087 | 3.8779 |
